# A search for the first reaction for F1-1: CsRbTlCoCl6

Its self-consistent runs, the preliminary ones and those for corrections included. Energies and band edges depend on the program, functional, cutoff and k-points. VASP's pressures are less well converged than its energies
| Program | Functional | Cutoff (eV) | Cell | Å³/atom | k-points | Energy (eV) | Pressure (GPa) | Largest force (eV/Å) |
| --- | --- | --- | --- | --- | --- | --- | --- | --- |
| VASP | r2scan+rvv10 (spin) | 500 | Cs2Co2Cl6 | 27.299 | 6 | −131.00499 |  | 0.0088 |
| VASP | r2scan+rvv10 (spin) | 600 | Cs2Co2Cl6 | 26.248 | 6 | −131.12351 | 0.001 | 0.0036 |
| VASP | r2scan+rvv10 (spin) | 600 | Cs2Co2Cl6 | 26.248 | 28 | −131.12509 | −0.006 | 0.0037 |
| VASP | r2scan+rvv10 | 500 | Cs2Co2Cl6 | 26.248 | 12 | −128.09952 |  | 0.8186 |
| VASP | r2scan+rvv10 (spin) | 500 | Cs2Co2Cl6 | 26.248 | 12 | −131.03766 |  | 0.0003 |
| VASP | r2scan+rvv10 (spin) | 500 | Cs2Co2Cl6 | 26.248 | 12 | −130.34069 |  | 0.1349 |
| VASP | r2scan+rvv10 (spin) | 500 | Cs4Co4Cl12 | 26.248 | 12 | −261.13979 |  | 0.5335 |
| VASP | r2scan+rvv10 (spin) | 500 | Cs4Co4Cl12 | 26.248 | 15 | −262.08347 |  | 0.0437 |
| VASP | r2scan+rvv10 (spin) | 600 | Cs2Co2Cl6 | 26.248 | 15 | −131.12498 | −0.008 | 0.0041 |
| VASP | r2scan+rvv10 (spin) | 500 | Rb2Co2Cl6 | 25.426 | 6 | −109.78139 |  | 0.0050 |
| VASP | r2scan+rvv10 (spin) | 600 | Rb2Co2Cl6 | 24.511 | 6 | −109.89522 | 0.003 | 0.0035 |
| VASP | r2scan+rvv10 (spin) | 600 | Rb2Co2Cl6 | 24.511 | 28 | −109.89639 | 0.034 | 0.0050 |
| VASP | r2scan+rvv10 | 500 | Rb2Co2Cl6 | 24.511 | 12 | −106.97366 |  | 0.8282 |
| VASP | r2scan+rvv10 (spin) | 500 | Rb2Co2Cl6 | 24.511 | 12 | −109.81005 |  | 0.0026 |
| VASP | r2scan+rvv10 (spin) | 500 | Rb2Co2Cl6 | 24.511 | 12 | −109.12467 |  | 0.1271 |
| VASP | r2scan+rvv10 (spin) | 500 | Rb4Co4Cl12 | 24.511 | 12 | −219.92037 |  | 0.0647 |
| VASP | r2scan+rvv10 (spin) | 500 | Rb4Co4Cl12 | 24.511 | 8 | −219.65134 |  | 0.1847 |
| VASP | r2scan+rvv10 (spin) | 500 | Rb4Co4Cl12 | 24.511 | 15 | −219.63158 |  | 0.0425 |
| VASP | r2scan+rvv10 (spin) | 600 | Rb4Co4Cl12 | 24.511 | 12 | −219.83079 | −0.058 | 0.1864 |
| VASP | r2scan+rvv10 (spin) | 500 | Tl6Co2Cl10 | 28.305 | 5 | −421.84777 |  | 0.0484 |
| VASP | r2scan+rvv10 (spin) | 600 | Tl6Co2Cl10 | 27.155 | 4 | −422.01578 | 0.022 | 0.0009 |
| VASP | r2scan+rvv10 | 500 | Tl6Co2Cl10 | 27.155 | 5 | −416.55036 |  | 0.4251 |
| VASP | r2scan+rvv10 (spin) | 500 | Tl6Co2Cl10 | 27.155 | 5 | −421.90952 |  | 0.0041 |
| VASP | r2scan+rvv10 (spin) | 500 | Tl6Co2Cl10 | 27.155 | 5 | −421.91432 |  | 0.0065 |
| VASP | r2scan+rvv10 (spin) | 500 | Tl12Co4Cl20 | 27.155 | 4 | −843.81874 |  | 0.0074 |
| VASP | r2scan+rvv10 (spin) | 600 | Tl6Co2Cl10 | 27.155 | 12 | −422.01319 | 0.031 | 0.0054 |
| VASP | r2scan+rvv10 (spin) | 500 | Cs6Tl4Cl18 | 31.755 | 3 | −516.71070 |  | 0.0615 |
| VASP | r2scan+rvv10 | 600 | Cs6Tl4Cl18 | 30.351 | 2 | −516.83233 | −0.008 | 0.0111 |
| VASP | r2scan+rvv10 | 600 | Cs6Tl4Cl18 | 30.351 | 8 | −516.84186 | 0.039 | 0.0120 |
| VASP | r2scan+rvv10 (spin) | 500 | Rb12Tl4Cl24 | 31.671 | 4 | −610.80005 |  | 0.0464 |
| VASP | r2scan+rvv10 | 600 | Rb12Tl4Cl24 | 30.689 | 3 | −610.92140 | 0.014 | 0.0096 |
| VASP | r2scan+rvv10 | 600 | Rb12Tl4Cl24 | 30.689 | 10 | −610.92595 | 0.064 | 0.0086 |
| VASP | r2scan+rvv10 | 600 | O1H2 | 650.000 | 1 | −15.06425 | −0.002 | 0.0013 |
| VASP | r2scan+rvv10 | 600 | O1H2 | 650.000 | 1 | −15.06427 | −0.002 | 0.0012 |
| VASP | r2scan+rvv10 (spin) | 500 | H24O12 | 7.553 | 6 | −189.25167 |  | 0.1471 |
| VASP | r2scan+rvv10 | 600 | H24O12 | 7.623 | 6 | −189.36414 | 0.038 | 0.0126 |
| VASP | r2scan+rvv10 | 600 | H24O12 | 7.623 | 16 | −189.36346 | −0.243 | 0.0133 |
| VASP | r2scan+rvv10 (spin) | 500 | H24O12 | 7.799 | 6 | −189.14530 |  | 0.1302 |
| VASP | r2scan+rvv10 | 600 | H24O12 | 7.701 | 6 | −189.29033 | 0.054 | 0.0072 |
| VASP | r2scan+rvv10 | 600 | H24O12 | 7.701 | 18 | −189.29000 | −0.189 | 0.0077 |
| VASP | r2scan+rvv10 (spin) | 500 | H8O4 | 6.227 | 12 | −63.04217 |  | 0.1829 |
| VASP | r2scan+rvv10 | 600 | H8O4 | 6.065 | 12 | −63.09342 | 0.128 | 0.0228 |
| VASP | r2scan+rvv10 | 600 | H8O4 | 6.065 | 40 | −63.09322 | −0.156 | 0.0229 |
| VASP | r2scan+rvv10 (spin) | 500 | Cs2Rb4Co2Cl10 | 31.532 | 4 | −235.96945 |  | 0.0767 |
| VASP | r2scan+rvv10 (spin) | 600 | Cs2Rb4Co2Cl10 | 30.169 | 4 | −236.11434 | 0.047 | 0.0063 |
| VASP | r2scan+rvv10 | 500 | Cs2Rb4Co2Cl10 | 30.169 | 4 | −230.37794 |  | 0.4539 |
| VASP | r2scan+rvv10 (spin) | 500 | Cs2Rb4Co2Cl10 | 30.169 | 4 | −236.02374 |  | 0.0057 |
| VASP | r2scan+rvv10 (spin) | 500 | Cs2Rb4Co2Cl10 | 30.169 | 4 | −236.02414 |  | 0.0051 |
| VASP | r2scan+rvv10 (spin) | 500 | Cs4Rb8Co4Cl20 | 30.169 | 3 | −472.04804 |  | 0.0071 |
| VASP | r2scan+rvv10 (spin) | 600 | Cs2Rb4Co2Cl10 | 30.169 | 12 | −236.11483 | 0.099 | 0.0061 |
| VASP | r2scan+rvv10 (spin) | 500 | Co1H4Cl2O2 | 12.526 | 16 | −60.19637 |  | 0.1078 |
| VASP | r2scan+rvv10 (spin) | 600 | Co1H4Cl2O2 | 11.630 | 12 | −60.30300 | −0.003 | 0.0223 |
| VASP | r2scan+rvv10 | 500 | Co1H4Cl2O2 | 11.630 | 16 | −58.62334 |  | 0.6912 |
| VASP | r2scan+rvv10 (spin) | 500 | Co1H4Cl2O2 | 11.630 | 16 | −60.24107 |  | 0.0688 |
| VASP | r2scan+rvv10 (spin) | 500 | Co2H8Cl4O4 | 11.630 | 14 | −120.46715 |  | 0.0828 |
| VASP | r2scan+rvv10 (spin) | 500 | Co1H4Cl2O2 | 11.630 | 24 | −60.24128 |  | 0.0687 |
| VASP | r2scan+rvv10 (spin) | 600 | Co1H4Cl2O2 | 11.630 | 60 | −60.30367 | −0.012 | 0.0224 |
| VASP | r2scan+rvv10 (spin) | 500 | Tl1Cl1 | 28.254 | 10 | −60.75254 |  | 0.0000 |
| VASP | r2scan+rvv10 | 600 | Tl1Cl1 | 27.256 | 8 | −60.76780 | 0.035 | 0.0000 |
| VASP | r2scan+rvv10 | 600 | Tl1Cl1 | 27.256 | 28 | −60.76050 | 0.161 | 0.0000 |
| VASP | r2scan+rvv10 (spin) | 500 | Cs2Co1Cl4 | 30.526 | 8 | −101.56931 |  | 0.0653 |
| VASP | r2scan+rvv10 (spin) | 600 | Cs2Co1Cl4 | 29.344 | 9 | −101.64437 | 0.070 | 0.0103 |
| VASP | r2scan+rvv10 | 500 | Cs2Co1Cl4 | 29.344 | 12 | −100.64276 |  | 0.6896 |
| VASP | r2scan+rvv10 (spin) | 500 | Cs2Co1Cl4 | 29.344 | 12 | −101.59777 |  | 0.0087 |
| VASP | r2scan+rvv10 (spin) | 500 | Cs4Co2Cl8 | 29.344 | 12 | −204.14326 |  | 0.0078 |
| VASP | r2scan+rvv10 (spin) | 500 | Cs2Co1Cl4 | 29.344 | 14 | −101.59940 |  | 0.0106 |
| VASP | r2scan+rvv10 (spin) | 500 | Cs4Co2Cl8 | 29.344 | 9 | −203.19728 |  | 0.0071 |
| VASP | r2scan+rvv10 (spin) | 500 | Cs4Co2Cl8 | 29.344 | 13 | −203.19585 |  | 0.0556 |
| VASP | r2scan+rvv10 (spin) | 500 | Cs2Co1Cl4 | 29.339 | 18 | −101.88435 |  | 0.0132 |
| VASP | r2scan+rvv10 (spin) | 500 | Cs2Co1Cl4 | 29.344 | 12 | −101.76314 |  | 0.1543 |
| VASP | r2scan+rvv10 (spin) | 500 | Cs2Co1Cl4 | 29.339 | 18 | −101.96928 |  | 0.0927 |
| VASP | r2scan+rvv10 (spin) | 600 | Cs4Co2Cl8 | 29.344 | 18 | −203.87066 | 0.025 | 0.1099 |
| VASP | r2scan+rvv10 (spin) | 600 | Cs4Co2Cl8 | 29.132 | 18 | −203.89514 | −0.012 | 0.0013 |
| VASP | r2scan+rvv10 (spin) | 500 | Rb2Co1Cl4 | 27.866 | 8 | −80.75874 |  | 0.1091 |
| VASP | r2scan+rvv10 (spin) | 600 | Rb2Co1Cl4 | 27.036 | 8 | −80.84605 | −0.025 | 0.0003 |
| VASP | r2scan+rvv10 (spin) | 600 | Rb2Co1Cl4 | 27.036 | 26 | −80.84662 | 0.027 | 0.0002 |
| VASP | r2scan+rvv10 | 500 | Rb2Co1Cl4 | 27.036 | 12 | −79.67455 |  | 0.7479 |
| VASP | r2scan+rvv10 (spin) | 500 | Rb2Co1Cl4 | 27.036 | 12 | −80.80225 |  | 0.0087 |
| VASP | r2scan+rvv10 (spin) | 500 | Rb4Co2Cl8 | 27.036 | 12 | −161.88740 |  | 0.0665 |
| VASP | r2scan+rvv10 (spin) | 500 | Rb2Co1Cl4 | 27.036 | 14 | −80.80227 |  | 0.0066 |
| VASP | r2scan+rvv10 (spin) | 500 | Rb4Co2Cl8 | 27.036 | 9 | −161.20757 |  | 0.1187 |
| VASP | r2scan+rvv10 (spin) | 500 | Rb2Co1Cl4 | 27.036 | 12 | −80.80188 |  | 0.0070 |
| VASP | r2scan+rvv10 (spin) | 500 | Rb4Co2Cl8 | 27.036 | 13 | −161.28359 |  | 0.0653 |
| VASP | r2scan+rvv10 (spin) | 600 | Rb4Co2Cl8 | 27.036 | 18 | −161.97847 | −0.377 | 0.0705 |
| VASP | r2scan+rvv10 (spin) | 500 | Co4Tl4Cl12 | 23.994 | 6 | −357.55015 |  | 0.0612 |
| VASP | r2scan+rvv10 (spin) | 600 | Co4Tl4Cl12 | 23.208 | 5 | −357.78497 | 0.026 | 0.0162 |
| VASP | r2scan+rvv10 | 500 | Co4Tl4Cl12 | 23.208 | 6 | −350.97587 |  | 0.8229 |
| VASP | r2scan+rvv10 (spin) | 500 | Co4Tl4Cl12 | 23.208 | 6 | −357.61361 |  | 0.0482 |
| VASP | r2scan+rvv10 (spin) | 500 | Co4Tl4Cl12 | 23.208 | 6 | −357.61397 |  | 0.0407 |
| VASP | r2scan+rvv10 (spin) | 500 | Co4Tl4Cl12 | 23.208 | 6 | −357.61922 |  | 0.0482 |
| VASP | r2scan+rvv10 (spin) | 600 | Co4Tl4Cl12 | 23.208 | 16 | −357.79290 | 0.034 | 0.0139 |
| VASP | r2scan+rvv10 (spin) | 500 | Cs11Tl6Cl29 | 33.209 | 4 | −848.37214 |  | 0.2057 |
| VASP | r2scan+rvv10 | 600 | Cs11Tl6Cl29 | 31.389 | 4 | −848.72105 | −0.012 | 0.0074 |
| VASP | r2scan+rvv10 | 600 | Cs11Tl6Cl29 | 31.389 | 9 | −848.72520 | 0.049 | 0.0074 |
| VASP | r2scan+rvv10 (spin) | 500 | H36Cl4O16 | 9.256 | 7 | −295.99310 |  | 0.1437 |
| VASP | r2scan+rvv10 | 600 | H36Cl4O16 | 8.600 | 6 | −296.27606 | −0.022 | 0.0115 |
| VASP | r2scan+rvv10 | 600 | H36Cl4O16 | 8.600 | 26 | −296.27694 | −0.145 | 0.0116 |
| VASP | r2scan+rvv10 (spin) | 500 | Co1H1O2 | 7.571 | 28 | −32.50948 |  | 1.8572 |
| VASP | r2scan+rvv10 (spin) | 600 | Co1H1O2 | 8.553 | 35 | −33.01757 | −0.004 | 0.0066 |
| VASP | r2scan+rvv10 (spin) | 600 | Co1H1O2 | 8.553 | 88 | −33.01748 | −0.021 | 0.0069 |
| VASP | r2scan+rvv10 | 500 | Co1H1O2 | 8.553 | 35 | −33.55993 |  | 1.7648 |
| VASP | r2scan+rvv10 (spin) | 500 | Co1H1O2 | 8.553 | 35 | −32.98248 |  | 0.0087 |
| VASP | r2scan+rvv10 (spin) | 500 | Co2H2O4 | 8.553 | 42 | −66.10674 |  | 0.3560 |
| VASP | r2scan+rvv10 (spin) | 500 | Co2H2O4 | 8.553 | 20 | −65.63013 |  | 0.3560 |
| VASP | r2scan+rvv10 (spin) | 500 | Co2H2O4 | 8.553 | 46 | −66.12524 |  | 0.3612 |
| VASP | r2scan+rvv10 (spin) | 500 | Co4H4O8 | 8.553 | 28 | −132.17976 |  | 0.3041 |
| VASP | r2scan+rvv10 (spin) | 500 | Co4H4O8 | 8.553 | 21 | −132.23043 |  | 0.3729 |
| VASP | r2scan+rvv10 | 600 | Co1H1O2 | 7.530 | 28 | −34.01407 | −0.301 | 0.0111 |
| VASP | r2scan+rvv10 | 600 | Co1H1O2 | 7.530 | 98 | −34.01351 | −0.326 | 0.0111 |
| VASP | r2scan+rvv10 (spin) | 500 | Co1H1O2 | 7.530 | 58 | −32.47989 |  | 2.1723 |
| VASP | r2scan+rvv10 (spin) | 500 | Co2H2O4 | 7.530 | 73 | −67.94159 |  | 0.0127 |
| VASP | r2scan+rvv10 (spin) | 500 | Co1H1O2 | 7.530 | 60 | −32.48065 |  | 2.1293 |
| VASP | r2scan+rvv10 (spin) | 500 | Co2H2O4 | 7.530 | 30 | −67.94264 |  | 0.0124 |
| VASP | r2scan+rvv10 (spin) | 500 | Co2H2O4 | 7.530 | 78 | −67.94186 |  | 0.0143 |
| VASP | r2scan+rvv10 (spin) | 600 | Co1H1O2 | 8.552 | 35 | −33.01742 | −0.009 | 0.0084 |
| VASP | r2scan+rvv10 (spin) | 600 | Co1H1O2 | 8.552 | 72 | −33.01736 | −0.020 | 0.0086 |
